# The removal of an element for F1-1: K2Na2Ca10Ag3HgCl28

Its self-consistent runs, the preliminary ones and those for corrections included. Energies and band edges depend on the cutoff and k-points, and different programs and functionals share no zero
| Program | Functional | Cutoff (eV) | Cell | Å³/atom | k-points | Energy (eV) | Pressure (GPa) | Largest force (eV/Å) |
| --- | --- | --- | --- | --- | --- | --- | --- | --- |
| VASP | r2scan+rvv10 (spin) | 500 | K2Ag3Ca10Hg1Cl28 | 27.352 | 4 | −496.27615 |  | 0.5168 |
| VASP | r2scan+rvv10 (spin) | 500 | K2Ag3Ca10Hg1Cl28 | 26.639 | 4 | −495.04457 |  | 0.9251 |
| VASP | r2scan+rvv10 (spin) | 600 | K2Ag3Ca10Hg1Cl28 | 26.200 | 7 | −496.86138 | −0.017 | 0.0237 |
| VASP | r2scan+rvv10 (spin) | 600 | K2Ag3Ca10Hg1Cl28 | 26.200 | 20 | −496.86137 | 0.047 | 0.0253 |
| VASP | r2scan+rvv10 (spin) | 600 | K2Ag3Ca10Hg1Cl28 | 26.198 | 7 | −496.86137 | −0.001 | 0.0062 |
| VASP | r2scan+rvv10 | 500 | K2Ag3Ca10Hg1Cl28 | 26.198 | 7 | −496.55146 |  | 0.1204 |
| VASP | r2scan+rvv10 (spin) | 500 | K2Ag3Ca10Hg1Cl28 | 26.198 | 7 | −496.70463 |  | 0.0062 |
| VASP | r2scan+rvv10 (spin) | 600 | K2Ag3Ca10Hg1Cl28 | 26.198 | 13 | −496.86154 | 0.056 | 0.0052 |
| VASP | r2scan+rvv10 | 600 | K2Ag3Ca10Hg1Cl28 | 26.192 | 7 | −496.72398 | 0.017 | 0.0141 |
| VASP | r2scan+rvv10 | 600 | K2Ag3Ca10Hg1Cl28 | 26.222 | 13 | −496.73092 | −0.001 | 0.0087 |
| VASP | r2scan+rvv10 | 600 | K2Ag3Ca10Hg1Cl28 | 26.222 | 26 | −496.73129 | 0.078 | 0.0171 |
| VASP | r2scan+rvv10 (spin) | 500 | Ag3Cl4 | 23.251 | 19 | −83.69706 |  | 0.0850 |
| VASP | r2scan+rvv10 | 600 | Ag3Cl4 | 22.203 | 28 | −83.78776 | −0.028 | 0.0083 |
| VASP | r2scan+rvv10 (spin) | 500 | Ag3Cl4 | 22.203 | 50 | −83.72714 |  | 0.0432 |
| VASP | r2scan+rvv10 | 500 | Ag3Cl4 | 22.203 | 50 | −83.72714 |  | 0.0410 |
| VASP | r2scan+rvv10 (spin) | 500 | Ag3Cl4 | 22.203 | 50 | −83.72714 |  | 0.0424 |
| VASP | r2scan+rvv10 | 600 | Ag3Cl4 | 22.203 | 152 | −83.79566 | 0.036 | 0.0428 |
| VASP | r2scan+rvv10 (spin) | 500 | Ca4Cl8 | 27.810 | 8 | −126.04360 |  | 0.0229 |
| VASP | r2scan+rvv10 | 600 | Ca4Cl8 | 27.161 | 6 | −126.08878 | 0.046 | 0.0058 |
| VASP | r2scan+rvv10 | 600 | Ca4Cl8 | 27.161 | 20 | −126.09356 | 0.093 | 0.0058 |
| VASP | r2scan+rvv10 (spin) | 500 | Hg4Cl8 | 28.817 | 8 | −250.47770 |  | 0.0342 |
| VASP | r2scan+rvv10 | 600 | Hg4Cl8 | 26.480 | 6 | −250.61967 | 0.037 | 0.0074 |
| VASP | r2scan+rvv10 | 600 | Hg4Cl8 | 26.524 | 6 | −250.61997 | 0.018 | 0.0017 |
| VASP | r2scan+rvv10 | 600 | Hg4Cl8 | 26.524 | 22 | −250.64598 | 0.062 | 0.0121 |
| VASP | r2scan+rvv10 (spin) | 500 | K4Ca8Cl20 | 24.955 | 5 | −326.78875 |  | 0.0339 |
| VASP | r2scan+rvv10 | 600 | K4Ca8Cl20 | 24.210 | 4 | −326.92789 | 0.021 | 0.0173 |
| VASP | r2scan+rvv10 | 600 | K4Ca8Cl20 | 24.210 | 12 | −326.93379 | 0.091 | 0.0182 |
| VASP | r2scan+rvv10 (spin) | 500 | Cl16Ca8 | 25.134 | 5 | −252.26196 |  | 0.0472 |
| VASP | r2scan+rvv10 | 600 | Cl16Ca8 | 24.484 | 5 | −252.37546 | 0.020 | 0.0044 |
| VASP | r2scan+rvv10 | 600 | Cl16Ca8 | 24.484 | 16 | −252.37615 | 0.073 | 0.0047 |
| VASP | r2scan+rvv10 (spin) | 500 | Ca2Cl4 | 28.445 | 10 | −62.99577 |  | 0.0089 |
| VASP | r2scan+rvv10 | 600 | Ca2Cl4 | 27.323 | 10 | −63.03186 | 0.008 | 0.0036 |
| VASP | r2scan+rvv10 | 600 | Ca2Cl4 | 27.323 | 35 | −63.03462 | 0.057 | 0.0029 |
| VASP | r2scan+rvv10 (spin) | 600 | K2Ag3Ca10Hg1Cl28 | 26.198 | 13 | −496.86153 | 0.067 | 0.0049 |
